# Local structure and the atoms' vibrations: LiAgH2O2, polymorph S33

The nominal charges in LiAgH2O2 are Li +1, Ag +1, H +1 and O -2.

Local structure and the atoms' vibrations of polymorph S33: near contacts, from the learned potential's harmonic phonons
| Pair | Contacts in the primitive cell | Mean length (Å) | Static variance (Å²) | Thermal σ² at 20 K (Å²) | At 300 K | Range of lengths (Å) | Range of σ² at 300 K |
| --- | --- | --- | --- | --- | --- | --- | --- |
| Li–H | 52 | 2.518 | 0.0441 | 0.0223 | 0.0327 | 2.180 to 2.926 | 0.0179 to 0.0909 |
| H–O | 16 | 0.971 | 0.0000 | 0.0049 | 0.0049 | 0.964 to 0.976 | 0.0047 to 0.0051 |
| Ag–H | 16 | 2.470 | 0.0006 | 0.0147 | 0.0161 | 2.408 to 2.503 | 0.0152 to 0.0171 |
| Li–O | 32 | 1.952 | 0.0013 | 0.0078 | 0.0108 | 1.875 to 2.002 | 0.0079 to 0.0131 |
| Ag–O | 16 | 2.085 | 0.0001 | 0.0027 | 0.0035 | 2.068 to 2.098 | 0.0033 to 0.0037 |

The atoms' vibrations in S33, where β is the reduced partition function ratio for a nominal isotope one unit heavier than the element's mean mass
| Element | Kinetic energy at 300 K (meV) | Mean force constant (N/m) | 1000 ln β per mass unit at 300 K | At 600 K |
| --- | --- | --- | --- | --- |
| H | 162.03 | 277 | 2374.32 | 957.10 |
| Li | 52.48 | 83 | 66.76 | 17.87 |
| O | 53.62 | 370 | 33.77 | 11.28 |
| Ag | 40.40 | 148 | 0.58 | 0.15 |

Limits and warnings
The motion is harmonic, so the peaks are symmetric. These values have no error bar of their own.
In S33 48% of the rms force at 100 K isn't harmonic, so its values at that temperature and above are rough.
No separate long-range electric term is added to the phonons, so the splitting of longitudinal from transverse optical modes is missing at Γ and rough near it.
The Li–H shell has no clear end, as the next distance after 2.926 Å is 3.012 Å.
A shell ends at the widest gap in its distances that begins within 1.35 times the shortest. For loose contacts a small change of structure can move that end far, so their counts and means can't be compared between polymorphs. The Li–H contacts stop at 2.926 Å, and the next is at 3.012 Å. The Ag–H contacts stop at 2.503 Å, and the next is at 2.735 Å.
Hydrogen's ln β is rough, since it is first order in a mass that doubles.

Wall time and hardware
The phonons, the pair distributions and the neutron spectra together, in the learned potential, for S33 (48 atoms in the cell): 33 s on one H100 and 20 CPU cores, both shared with up to five other calculations.
